# Excerpts of the DFT runs: Ce3Tl2Zn2O9

Calculated with VASP (r²SCAN+rVV10).

The nominal charges in Ce3Tl2Zn2O9 are Ce +4, Tl +1, Zn +2 and O -2.

VASP, the last line of OSZICAR for every state that had DFT:
polymorph S1, state S1, 64 atoms: 1 F= -.12281155E+04 E0= -.12281155E+04  d E =-.142419E-25
    E0 / atoms = -1228.11550 / 64 = -19.18930 eV
polymorph S1, state F1-1, 64 atoms: 1 F= -.12280497E+04 E0= -.12280497E+04  d E =-.628375E-34
    E0 / atoms = -1228.04970 / 64 = -19.18828 eV
polymorph S33, state S33, 64 atoms: 1 F= -.12276220E+04 E0= -.12276220E+04  d E =-.247509E-18
    E0 / atoms = -1227.62200 / 64 = -19.18159 eV
polymorph S22, state S22, 64 atoms: 1 F= -.12276150E+04 E0= -.12276150E+04  d E =-.391279E-31
    E0 / atoms = -1227.61500 / 64 = -19.18148 eV
polymorph S40, state S40, 64 atoms: 1 F= -.12276036E+04 E0= -.12276036E+04  d E =-.630441E-32
    E0 / atoms = -1227.60360 / 64 = -19.18131 eV
polymorph S27, state S27, 64 atoms: 1 F= -.12275867E+04 E0= -.12275867E+04  d E =-.493520E-74
    E0 / atoms = -1227.58670 / 64 = -19.18104 eV
polymorph S44, state S44, 64 atoms: 1 F= -.12274665E+04 E0= -.12274665E+04  d E =-.175535-102
    E0 / atoms = -1227.46650 / 64 = -19.17916 eV
polymorph S45, state S45, 64 atoms: 1 F= -.12274595E+04 E0= -.12274595E+04  d E =-.553873E-23
    E0 / atoms = -1227.45950 / 64 = -19.17905 eV
polymorph S84, state S84, 64 atoms: 1 F= -.12273822E+04 E0= -.12273822E+04  d E =-.239221E-16
    E0 / atoms = -1227.38220 / 64 = -19.17785 eV
polymorph S147, state S147, 32 atoms: 1 F= -.61362131E+03 E0= -.61362131E+03  d E =-.748781E-43
    E0 / atoms = -613.62131 / 32 = -19.17567 eV
polymorph S1, state F1-SQS, 64 atoms: 1 F= -.12250563E+04 E0= -.12250563E+04  d E =-.259178-102
    E0 / atoms = -1225.05630 / 64 = -19.14150 eV

VASP's OSZICAR for state S1:
       N       E                     dE             d eps       ncg     rms          rms(c)
DAV:   1    -0.122811545656E+04   -0.12281E+04   -0.43829E-04 10664   0.497E-02    0.617E-02
DAV:   2    -0.122811545775E+04   -0.11950E-05   -0.43778E-05  6464   0.326E-02    0.598E-02
DAV:   3    -0.122811545732E+04    0.43038E-06   -0.10615E-05  6928   0.168E-02    0.588E-02
DAV:   4    -0.122811545569E+04    0.16333E-05   -0.47981E-06  5728   0.479E-02    0.383E-02
DAV:   5    -0.122811545496E+04    0.73206E-06   -0.50621E-06  5688   0.233E-02
   1 F= -.12281155E+04 E0= -.12281155E+04  d E =-.142419E-25

VASP's OUTCAR for state S1, positions and forces, with the atoms in the order O O O O O O O O O O O O O O O O O O O O O O O O O O O O O O O O O O O O Zn Zn Zn Zn Zn Zn Zn Zn Ce Ce Ce Ce Ce Ce Ce Ce Ce Ce Ce Ce Tl Tl Tl Tl Tl Tl Tl Tl:
 POSITION                                       TOTAL-FORCE (eV/Angst)
 -----------------------------------------------------------------------------------
      6.02105      7.91412     14.68549         0.009653      0.000750      0.000607
      4.35345      4.12214     11.85486        -0.005216     -0.001282      0.004862
      2.35202      7.75620      1.02792         0.007172      0.006015     -0.010005
      2.24187      1.97737      3.72919        -0.003929     -0.000276      0.001487
      7.08615      7.41925      1.46939         0.007424     -0.004361      0.005663
      4.31626      7.82597      3.83714         0.001832     -0.001551     -0.002256
      1.46129      6.73768      3.68409        -0.006530     -0.004728      0.004737
      4.65555      7.85449     11.85753         0.001499     -0.001870     -0.002263
      2.47119      2.06893      6.48319        -0.000621      0.000560     -0.000364
      2.47045      5.92499      6.49102         0.001780     -0.002386      0.000907
      2.44381      5.94146      9.21748        -0.000305     -0.000212      0.002089
      4.31570      7.92075      9.19885         0.001774     -0.002491      0.000840
      2.42034      6.21075     11.97940        -0.001758     -0.000668      0.002358
      4.35862      3.98386      9.25125        -0.000479     -0.000242      0.001284
      4.39012      7.92602      6.52286        -0.000565      0.001158     -0.000837
      8.20608      7.92887      6.48084        -0.000756      0.001404      0.000331
      6.27342      5.98997      9.48118        -0.000762     -0.000821      0.001720
      3.05132      8.50192     14.60361        -0.014244      0.003728      0.002072
      7.29965      5.11615     12.40067         0.005837      0.000574     -0.004558
      8.00357      7.86505     11.98393        -0.000034     -0.002551      0.000423
      6.44287      1.76915      3.92348         0.002105      0.002809      0.001921
      6.32083      6.05143      4.07990         0.000101     -0.003761     -0.000375
      4.07290      4.09996      3.94253         0.000141      0.003498      0.000295
      8.31958      4.03067      4.10770        -0.001794      0.000963     -0.002350
      1.90158      4.74192      1.41886         0.004066     -0.003495     -0.000595
      6.39866      2.25950     11.90726         0.001618     -0.000350     -0.000118
      6.25257      5.93199      6.75729        -0.000712      0.000234      0.000410
      6.25645      2.09169      6.59675         0.000449      0.000021     -0.000436
      8.26685      7.91176      9.22503         0.001299     -0.000241      0.002469
      8.24813      3.96838      9.55060         0.001517     -0.001260      0.000044
      6.28462      2.00900      9.26626        -0.000235      0.000207      0.000367
      2.43956      2.04849      9.17176        -0.000390     -0.001727      0.000673
      8.21537      3.96265      6.78213        -0.000146     -0.000535      0.000058
      4.40497      3.97909      6.59548         0.000240      0.001122      0.000015
      2.42647      1.95562     11.84279         0.000506     -0.000145      0.003981
      5.23472      3.38895     14.63555        -0.004179     -0.013847     -0.007102
      2.64480      8.07119      2.95713         0.006089      0.005285     -0.006022
      6.13363      7.78306      3.08943         0.006116     -0.007429      0.004371
      2.80129      8.00482     12.73341         0.001669     -0.001516      0.006477
      6.29921      8.29647     12.82892        -0.002576      0.000599      0.006189
      0.86919      6.31051      1.80520        -0.005408      0.002735     -0.005273
      2.29845      3.85315      3.08570         0.006064     -0.003056     -0.004867
      6.00429      3.85821     12.95703        -0.002178      0.008492     -0.001159
      4.74248      9.38211     15.07290        -0.001447     -0.008287      0.003009
      2.46197      3.97925      7.94142        -0.001952      0.002211     -0.001441
      2.45424      7.91681      7.85660        -0.000727     -0.000713     -0.000170
      4.42706      5.92283      5.26847         0.000852      0.001548     -0.002549
      8.27267      6.02723     10.66171         0.002591      0.001195      0.005793
      4.26429      5.97977     10.61000         0.001988      0.003842      0.003577
      4.37953      2.06926      5.17294         0.000569     -0.003048     -0.001140
      6.27049      7.91986      7.93419        -0.000585     -0.000583     -0.002016
      6.28647      3.98908      8.03123        -0.000467     -0.000098     -0.002176
      8.20256      2.12755      5.27239        -0.001329     -0.001422     -0.005949
      4.37018      2.08368     10.60790         0.002635     -0.001416      0.000590
      8.24322      1.94074     10.61433        -0.001700      0.001927      0.004286
      8.16513      5.87589      5.35452        -0.003907     -0.001588     -0.002482
      2.68786      3.86787     13.47118        -0.011529      0.007611     -0.003327
      3.90937      1.86776      0.39971        -0.007880      0.010969     -0.005941
      8.21108      6.27386     14.22553        -0.006393     -0.002411      0.001282
      4.03768      5.82672      1.05973         0.006793      0.010626     -0.000835
      4.19579      6.29709     15.06016         0.009926      0.003264     -0.003512
      6.34935      4.04535      2.51312        -0.006616     -0.008106     -0.005900
      0.48041      1.74395      1.04247        -0.000913      0.003448      0.002936
      8.77084      9.44711     15.29569         0.003957      0.001679      0.007894
 -----------------------------------------------------------------------------------
    total drift:                                0.004557      0.004806      0.004618
